# The filling of voids for Fr2Pd3: Fr3Pd5

Its self-consistent runs, the preliminary ones and those for corrections included. Energies and band edges depend on the cutoff and k-points, and different programs and functionals share no zero
| Program | Functional | Cutoff (eV) | Cell | Å³/atom | k-points | Energy (eV) | Pressure (GPa) | Largest force (eV/Å) |
| --- | --- | --- | --- | --- | --- | --- | --- | --- |
| VASP | r2scan+rvv10 (spin) | 500 | Fr3Pd3 | 44.234 | 7 | −249.00826 |  | 0.1545 |
| VASP | r2scan+rvv10 | 600 | Fr3Pd3 | 45.010 | 28 | −248.82878 | 0.067 | 0.0548 |
| VASP | r2scan+rvv10 | 600 | Fr3Pd3 | 45.024 | 28 | −248.82983 | 0.003 | 0.0116 |
| VASP | r2scan+rvv10 (spin) | 500 | Fr3Pd3 | 45.024 | 32 | −248.83491 |  | 0.0454 |
| VASP | r2scan+rvv10 | 500 | Fr3Pd3 | 45.024 | 32 | −248.81792 |  | 0.0414 |
| VASP | r2scan+rvv10 | 600 | Fr3Pd3 | 45.045 | 55 | −248.83522 | −0.002 | 0.0047 |
| VASP | r2scan+rvv10 (spin) | 600 | Fr3Pd3 | 45.075 | 55 | −248.83524 | −0.001 | 0.0026 |
| VASP | r2scan+rvv10 (spin) | 500 | Fr2Pd3 | 39.167 | 12 | −187.03340 |  | 0.0529 |
| VASP | r2scan+rvv10 | 600 | Fr2Pd3 | 34.993 | 18 | −187.04615 | 0.001 | 0.0167 |
| VASP | r2scan+rvv10 | 600 | Fr2Pd3 | 35.082 | 18 | −187.02482 | −0.026 | 0.0199 |
| VASP | r2scan+rvv10 (spin) | 500 | Fr2Pd3 | 35.082 | 43 | −187.02520 |  | 0.0616 |
| VASP | r2scan+rvv10 | 500 | Fr2Pd3 | 35.082 | 43 | −187.02520 |  | 0.0602 |
| VASP | r2scan+rvv10 | 600 | Fr2Pd3 | 35.082 | 82 | −187.09971 | −0.124 | 0.0605 |
| VASP | r2scan+rvv10 | 600 | Fr3Pd3 | 45.045 | 55 | −248.83522 | −0.019 | 0.0058 |
